# Thermal conductivity of the lattice: KAsPo3, polymorph S55

The DFT runs are in VASP (r²SCAN+rVV10).

The nominal charges in KAsPo3 are K +1, As +5 and Po -2.

Thermal conductivity of the lattice of polymorph S55, from three-phonon and isotope scattering in PET-MAD (phono3py, relaxation times, with the terms between branches)
| T (K) | Mean over directions (W/(m K)) | Share from coherence between branches |
| --- | --- | --- |
| 100 | 0.502 | 21% |
| 200 | 0.312 | 37% |
| 300 | 0.248 | 48% |
| 600 | 0.179 | 64% |
| 900 | 0.152 | 71% |

At 300 K, in W/(m K)
| Mean | Error bar | Along a | Along b | Along c | Mean with 30 nm grains |
| --- | --- | --- | --- | --- | --- |
| 0.2 | ±0.4 | 0.332 | 0.289 | 0.136 | 0.224 |

Sources of the error bar of S55, added in quadrature
| Source | Arithmetic | Change (W/(m K)) |
| --- | --- | --- |
| Mesh, carried on to an endless one | (0.248 − 0.244)/(∛(315/140) − 1) | 0.013 |
| Range of the constants | 0.596 − 0.244 | 0.352 |
| The potential against DFT, in the particle part | 0.130 × (0.93²/0.90^3.5 − 1) | 0.033 |
| The potential against DFT, in the coherence | 0.118 × (1/√0.90 − 1) | 0.006 |

Diffusivity κ/C and effusivity √(κC) of S55, from the mean conductivity and the harmonic heat capacity
| T (K) | κ (W/(m K)) | C (MJ/(m³ K)) | Diffusivity (mm²/s) | Effusivity (W √s/(m² K)) |
| --- | --- | --- | --- | --- |
| 100 | 0.502 | 0.841 | 0.597 | 650 |
| 300 | 0.248 | 0.933 | 0.266 | 480 |
| 600 | 0.179 | 0.944 | 0.190 | 410 |

The modes of S55 at 300 K, with medians weighted by the heat carried as particles
| Median frequency (THz) | Speed (km/s) | Lifetime (ps) | Mean free path (nm) |
| --- | --- | --- | --- |
| 0.4 | 2.46 | 1.9 | 5.3 |

Anharmonicity of S55
| T (K) | Width ÷ frequency, capped at 100%, mean by heat capacity | Heat capacity in overdamped modes | Anharmonic share of the rms force |
| --- | --- | --- | --- |
| 100 | 4.9% | 0.0% | 23% |
| 300 | 14.3% | 0.0% | 35% |
| 600 | 28.4% | 0.1% | 52% |

The potential's forces over r²SCAN+rVV10's, in a shaken cell of S55
| Part | Ratio | Rms miss |
| --- | --- | --- |
| Harmonic | 0.90 | 15% |
| Anharmonic | 0.93 | 32% |

Limits and warnings
The bar is the mean's alone, and covers the mesh and the range of the third-order constants, and the potential's difference from DFT. It doesn't cover the harmonic supercell's size, four-phonon scattering, the shift of frequencies with temperature or defects, which may matter more.
In S55 a shorter range for the third-order constants changes the value by 144%, so it isn't converged in that range.
In S55 the modes' widths at 300 K average 14% of their frequencies, counting none as over 100%, and modes wider than their frequency hold 0.0% of the heat capacity. The theory takes the widths to be small, so the value is far rougher than its bar.
For these phonons DFT's structure of S55 was relaxed afresh in PET-MAD, which changed it by 11.5% in volume and up to 1.04 Å in an atom's place. The phonons are those of the result, which can differ from the search's structure too.
With the force constants interpolated between the supercell's own wave vectors, S55 has imaginary modes down to 0.54i THz, which are left out of any sum that meets them. At q = (0, 0, 1/2) in the conventional cell's reciprocal axes, interpolation gives 0.54i THz, and a supercell that holds that wave vector gives 0.23 THz. So that mode is an artefact of the interpolation. False softness tends to overstate the atoms' thermal motion, and makes other values that hang on the lowest modes less sure.
In S55 52% of the rms force at 600 K isn't harmonic, so its values at that temperature and above are rough.
No separate long-range electric term is added to the phonons, so the splitting of longitudinal from transverse optical modes is missing at Γ and rough near it.
The values are for a perfect crystal, and assume that the phase survives at each temperature.

Potential
The potential here is PET-MAD (pet-mad-s v1.6.0), an open one that learned r²SCAN and covers these elements. It has no spin–orbit coupling, and no bar covers that. Po is given a mass of 208.98, and the heat and damage of radioactive decay are left out.

Wall time and hardware
The test of anharmonicity, the third-order constants and phono3py's three runs, in PET-MAD, for S55 (20 atoms in the cell): 677 s on 60 CPU cores, of which the potential used 32.
Three self-consistent points with forces in r²SCAN+rVV10 (VASP, without symmetry), for S55 (20 atoms in the cell): 22 min on 16 CPU cores.


